# Thermal expansion and heat capacity: Rb3SrCaCdCl9, polymorph S1114

The nominal charges in Rb3SrCaCdCl9 are Rb +1, Sr +2, Ca +2, Cd +2 and Cl -1.

Thermal expansion and heat capacity of polymorph S1114, from harmonic phonons in the learned potential
| At 300 K | Value | Error bar | The bar covers |
| --- | --- | --- | --- |
| Volume expansion, first order (10⁻⁶/K) | 73.9 | ±23.7 | supercell, mesh and strain; the two theories |
| Volume expansion, quasi-harmonic over volume (10⁻⁶/K) | 97.6 | ±23.7 | the two theories; the fit's range |
| Grüneisen parameter, αBV/Cv | 1.57 | ±0.50 | supercell, mesh and strain; the two theories |
| Cp (J/(K mol of atoms)) | 24.86 | ±0.55 | supercell, mesh and strain; the expansion's bar |
| Vibrational entropy (J/(K mol of atoms)) | 43.75 | ±0.07 | supercell, mesh and strain |
| Static bulk modulus (GPa) | 28.7 | ±0.1 | supercell, mesh and strain |
| Bulk modulus, quasi-harmonic over volume (GPa) | 23.2 | ±0.3 | the fit's range |
| Cp (J/(g K)) | 0.457 | ±0.010 | supercell, mesh and strain; the expansion's bar |
| Debye temperature of the hot limit, from the mean square frequency (K) | 267 | not calculated | nothing |

Linear expansion of S1114 at 300 K, to first order (10⁻⁶/K)
| Run | Along a | Along b | Along c | Least principal value | Middle | Greatest |
| --- | --- | --- | --- | --- | --- | --- |
| Main | 21.6 | 32.8 | 17.4 | 16.8 | 23.4 | 33.7 |
| Repeated with other settings | 22.6 | 25.5 | 28.1 | 16.6 | 25.6 | 31.5 |

Against temperature
| T (K) | Volume expansion, first order (10⁻⁶/K) | Volume expansion, quasi-harmonic over volume (10⁻⁶/K) | Cp, first order (J/(g K)) | Bulk modulus, quasi-harmonic over volume (GPa) |
| --- | --- | --- | --- | --- |
| 100 | 57.8 | 63.5 | 0.351 | 26.9 |
| 200 | 70.7 | 84.3 | 0.432 | 25.1 |
| 300 | 73.9 | 97.6 | 0.457 | 23.2 |
| 400 | 75.2 | 111.5 | 0.471 | 21.2 |
| 600 | 76.1 | 152.9 | 0.488 | 16.7 |

Sources of the error bar on the first-order volume expansion of S1114, added in quadrature
| Source | Arithmetic | Change (10⁻⁶/K) |
| --- | --- | --- |
| supercell, mesh and strain | 73.66 − 73.92 | −0.26 |
| the two theories | 97.57 − 73.92 | 23.65 |

Limits and warnings
No bar covers anharmonicity beyond the quasi-harmonic level or the functional's error.
The two runs' linear values differ by over half of their range, so the anisotropy isn't resolved.
In S1114 55% of the rms force at 300 K isn't harmonic, so its values at that temperature and above are rough.
No separate long-range electric term is added to the phonons, so the splitting of longitudinal from transverse optical modes is missing at Γ and rough near it.
Values above room temperature assume that the phase survives.

Wall time and hardware
The relaxation and the phonons at rest, under strain and at each volume, with their tests, in the learned potential, for S1114 (60 atoms in the cell): 32 s on one H100 and 20 CPU cores, both shared with up to five other calculations.
